# Tests for magnetic moments: In3Ag3N4O16

The nominal charges in In3Ag3N4O16 are In +3, Ag +1, N +5 and O -2.

Our DFT code, spin-polarised r²SCAN, polymorph S1, seeded moments: parallel (some lines and columns)
Crystal: 52 atoms, lattice volume = 687.160 Å³
Starting moments: Σ|m| = 52 μB on 52 of 52 sites
SCF iter   1: F=-100430.970477 eV  dr2=1.50e2  M=1.500 μB ∫|m|=6.417 μB
SCF iter   2: F=-100498.437278 eV  dr2=4.14e1  M=0.000 μB ∫|m|=4.305 μB
SCF iter  10: F=-100519.327917 eV  dr2=1.13e-4  M=0.000 μB ∫|m|=0.142 μB
SCF iter  19: F=-100519.328519 eV  dr2=1.81e-10  M=0.000 μB ∫|m|=0.000 μB
SCF converged after 19 iterations
Magnetization: 0.0000 μB (212.0000 up, 212.0000 down)
Absolute magnetization: 0.0000 μB (∫|ρ↑−ρ↓|, with the PAW one-centre terms)
E sigma→0 (E₀):  -100519.328519 eV

Our DFT code, spin-polarised r²SCAN, polymorph S1, seeded moments: opposed 1 (some lines and columns)
Crystal: 52 atoms, lattice volume = 687.160 Å³
Starting moments: Σ|m| = 52 μB on 52 of 52 sites
SCF iter   1: F=-100436.890168 eV  dr2=1.43e2  M=-0.020 μB ∫|m|=9.669 μB
SCF iter   2: F=-100496.912212 eV  dr2=4.18e1  M=0.000 μB ∫|m|=7.730 μB
SCF iter  11: F=-100519.328406 eV  dr2=3.67e-5  M=0.000 μB ∫|m|=0.044 μB
SCF iter  20: F=-100519.328519 eV  dr2=2.63e-11  M=0.000 μB ∫|m|=0.000 μB
SCF converged after 20 iterations
Magnetization: 0.0000 μB (212.0000 up, 212.0000 down)
Absolute magnetization: 0.0001 μB (∫|ρ↑−ρ↓|, with the PAW one-centre terms)
E sigma→0 (E₀):  -100519.328519 eV

Our DFT code, spin-polarised r²SCAN, polymorph S1, seeded moments: opposed 2 (some lines and columns)
Crystal: 52 atoms, lattice volume = 687.160 Å³
Starting moments: Σ|m| = 52 μB on 52 of 52 sites
SCF iter   1: F=-100436.629591 eV  dr2=1.43e2  M=-0.010 μB ∫|m|=8.936 μB
SCF iter   2: F=-100497.116658 eV  dr2=4.17e1  M=0.000 μB ∫|m|=7.034 μB
SCF iter  11: F=-100519.328226 eV  dr2=1.59e-4  M=0.000 μB ∫|m|=0.067 μB
SCF iter  20: F=-100519.328519 eV  dr2=1.18e-10  M=0.000 μB ∫|m|=0.000 μB
SCF converged after 20 iterations
Magnetization: 0.0000 μB (212.0000 up, 212.0000 down)
Absolute magnetization: 0.0000 μB (∫|ρ↑−ρ↓|, with the PAW one-centre terms)
E sigma→0 (E₀):  -100519.328519 eV

Our DFT code, spin-polarised r²SCAN, polymorph S5, seeded moments: parallel (some lines and columns)
Crystal: 52 atoms, lattice volume = 660.307 Å³
Starting moments: Σ|m| = 52 μB on 52 of 52 sites
SCF iter   1: F=-100432.654790 eV  dr2=1.47e2  M=1.498 μB ∫|m|=6.399 μB
SCF iter   2: F=-100484.173752 eV  dr2=6.32e1  M=0.414 μB ∫|m|=4.403 μB
SCF iter  10: F=-100519.155197 eV  dr2=2.56e-4  M=0.000 μB ∫|m|=0.185 μB
SCF iter  19: F=-100519.156173 eV  dr2=1.86e-10  M=0.000 μB ∫|m|=0.000 μB
SCF converged after 19 iterations
Magnetization: 0.0000 μB (212.0000 up, 212.0000 down)
Absolute magnetization: 0.0000 μB (∫|ρ↑−ρ↓|, with the PAW one-centre terms)
E sigma→0 (E₀):  -100519.156173 eV

Our DFT code, spin-polarised r²SCAN, polymorph S5, seeded moments: opposed 1 (some lines and columns)
Crystal: 52 atoms, lattice volume = 660.307 Å³
Starting moments: Σ|m| = 52 μB on 52 of 52 sites
SCF iter   1: F=-100435.173221 eV  dr2=1.43e2  M=0.479 μB ∫|m|=9.787 μB
SCF iter   2: F=-100487.040072 eV  dr2=5.75e1  M=0.000 μB ∫|m|=7.660 μB
SCF iter  11: F=-100519.155966 eV  dr2=1.19e-4  M=0.000 μB ∫|m|=0.057 μB
SCF iter  21: F=-100519.156173 eV  dr2=1.86e-11  M=0.000 μB ∫|m|=0.000 μB
SCF converged after 21 iterations
Magnetization: 0.0000 μB (212.0000 up, 212.0000 down)
Absolute magnetization: 0.0000 μB (∫|ρ↑−ρ↓|, with the PAW one-centre terms)
E sigma→0 (E₀):  -100519.156173 eV

Our DFT code, spin-polarised r²SCAN, polymorph S5, seeded moments: opposed 2 (some lines and columns)
Crystal: 52 atoms, lattice volume = 660.307 Å³
Starting moments: Σ|m| = 52 μB on 52 of 52 sites
SCF iter   1: F=-100435.253751 eV  dr2=1.43e2  M=-0.334 μB ∫|m|=9.103 μB
SCF iter   2: F=-100497.201029 eV  dr2=4.13e1  M=0.000 μB ∫|m|=7.071 μB
SCF iter  11: F=-100519.155903 eV  dr2=1.36e-4  M=0.000 μB ∫|m|=0.067 μB
SCF iter  20: F=-100519.156173 eV  dr2=5.48e-11  M=0.000 μB ∫|m|=0.000 μB
SCF converged after 20 iterations
Magnetization: 0.0000 μB (212.0000 up, 212.0000 down)
Absolute magnetization: 0.0000 μB (∫|ρ↑−ρ↓|, with the PAW one-centre terms)
E sigma→0 (E₀):  -100519.156173 eV

Our DFT code, spin-polarised r²SCAN, polymorph S7, seeded moments: parallel (some lines and columns)
Crystal: 52 atoms, lattice volume = 643.656 Å³
Starting moments: Σ|m| = 52 μB on 52 of 52 sites
SCF iter   1: F=-100375.762517 eV  dr2=2.12e2  M=4.024 μB ∫|m|=8.142 μB
SCF iter   2: F=-100466.277012 eV  dr2=8.80e1  M=1.001 μB ∫|m|=4.905 μB
SCF iter  11: F=-100519.208427 eV  dr2=6.70e-3  M=0.000 μB ∫|m|=0.039 μB
SCF iter  21: F=-100519.211362 eV  dr2=6.55e-10  M=0.000 μB ∫|m|=0.000 μB
SCF converged after 21 iterations
Magnetization: 0.0000 μB (212.0000 up, 212.0000 down)
Absolute magnetization: 0.0000 μB (∫|ρ↑−ρ↓|, with the PAW one-centre terms)
E sigma→0 (E₀):  -100519.211362 eV

Our DFT code, spin-polarised r²SCAN, polymorph S7, seeded moments: opposed 1 (some lines and columns)
Crystal: 52 atoms, lattice volume = 643.656 Å³
Starting moments: Σ|m| = 52 μB on 52 of 52 sites
SCF iter   1: F=-100390.771398 eV  dr2=1.96e2  M=-0.016 μB ∫|m|=10.909 μB
SCF iter   2: F=-100468.434930 eV  dr2=8.35e1  M=-0.020 μB ∫|m|=8.192 μB
SCF iter  11: F=-100519.206096 eV  dr2=1.14e-2  M=0.000 μB ∫|m|=0.059 μB
SCF iter  21: F=-100519.211362 eV  dr2=1.41e-9  M=0.000 μB ∫|m|=0.000 μB
SCF converged after 21 iterations
Magnetization: 0.0000 μB (212.0000 up, 212.0000 down)
Absolute magnetization: 0.0000 μB (∫|ρ↑−ρ↓|, with the PAW one-centre terms)
E sigma→0 (E₀):  -100519.211362 eV

Our DFT code, spin-polarised r²SCAN, polymorph S7, seeded moments: opposed 2 (some lines and columns)
Crystal: 52 atoms, lattice volume = 643.656 Å³
Starting moments: Σ|m| = 52 μB on 52 of 52 sites
SCF iter   1: F=-100386.078512 eV  dr2=2.01e2  M=1.037 μB ∫|m|=10.490 μB
SCF iter   2: F=-100470.361849 eV  dr2=8.08e1  M=-0.033 μB ∫|m|=7.542 μB
SCF iter  11: F=-100519.206613 eV  dr2=1.01e-2  M=0.000 μB ∫|m|=0.071 μB
SCF iter  21: F=-100519.211362 eV  dr2=1.22e-9  M=0.000 μB ∫|m|=0.000 μB
SCF converged after 21 iterations
Magnetization: 0.0000 μB (212.0000 up, 212.0000 down)
Absolute magnetization: 0.0000 μB (∫|ρ↑−ρ↓|, with the PAW one-centre terms)
E sigma→0 (E₀):  -100519.211362 eV

Our DFT code, spin-polarised r²SCAN, polymorph S2, seeded moments: parallel (some lines and columns)
Crystal: 52 atoms, lattice volume = 684.523 Å³
Starting moments: Σ|m| = 52 μB on 52 of 52 sites
SCF iter   1: F=-100423.449349 eV  dr2=1.60e2  M=1.500 μB ∫|m|=6.627 μB
SCF iter   2: F=-100497.381767 eV  dr2=4.31e1  M=0.000 μB ∫|m|=4.334 μB
SCF iter  10: F=-100519.402102 eV  dr2=1.32e-4  M=0.000 μB ∫|m|=0.153 μB
SCF iter  18: F=-100519.402788 eV  dr2=6.23e-10  M=0.000 μB ∫|m|=0.000 μB
SCF converged after 18 iterations
Magnetization: 0.0000 μB (212.0000 up, 212.0000 down)
Absolute magnetization: 0.0001 μB (∫|ρ↑−ρ↓|, with the PAW one-centre terms)
E sigma→0 (E₀):  -100519.402788 eV

Our DFT code, spin-polarised r²SCAN, polymorph S2, seeded moments: opposed 1 (some lines and columns)
Crystal: 52 atoms, lattice volume = 684.523 Å³
Starting moments: Σ|m| = 52 μB on 52 of 52 sites
SCF iter   1: F=-100428.030327 eV  dr2=1.53e2  M=0.197 μB ∫|m|=10.171 μB
SCF iter   2: F=-100482.268078 eV  dr2=6.53e1  M=0.000 μB ∫|m|=7.969 μB
SCF iter  11: F=-100519.402385 eV  dr2=1.91e-4  M=0.000 μB ∫|m|=0.088 μB
SCF iter  20: F=-100519.402788 eV  dr2=9.00e-11  M=0.000 μB ∫|m|=0.000 μB
SCF converged after 20 iterations
Magnetization: 0.0000 μB (212.0000 up, 212.0000 down)
Absolute magnetization: 0.0001 μB (∫|ρ↑−ρ↓|, with the PAW one-centre terms)
E sigma→0 (E₀):  -100519.402788 eV

Our DFT code, spin-polarised r²SCAN, polymorph S2, seeded moments: opposed 2 (some lines and columns)
Crystal: 52 atoms, lattice volume = 684.523 Å³
Starting moments: Σ|m| = 52 μB on 52 of 52 sites
SCF iter   1: F=-100427.414492 eV  dr2=1.54e2  M=0.498 μB ∫|m|=9.433 μB
SCF iter   2: F=-100483.317193 eV  dr2=6.39e1  M=-0.000 μB ∫|m|=7.341 μB
SCF iter  11: F=-100519.402459 eV  dr2=1.57e-4  M=0.000 μB ∫|m|=0.075 μB
SCF iter  21: F=-100519.402788 eV  dr2=1.75e-11  M=0.000 μB ∫|m|=0.000 μB
SCF converged after 21 iterations
Magnetization: 0.0000 μB (212.0000 up, 212.0000 down)
Absolute magnetization: 0.0000 μB (∫|ρ↑−ρ↓|, with the PAW one-centre terms)
E sigma→0 (E₀):  -100519.402788 eV

Our DFT code, spin-polarised r²SCAN, polymorph S23, seeded moments: parallel (some lines and columns)
Crystal: 52 atoms, lattice volume = 657.270 Å³
Starting moments: Σ|m| = 52 μB on 52 of 52 sites
SCF iter   1: F=-100432.458360 eV  dr2=1.47e2  M=1.404 μB ∫|m|=6.372 μB
SCF iter   2: F=-100483.008430 eV  dr2=6.46e1  M=0.495 μB ∫|m|=4.407 μB
SCF iter  10: F=-100518.986281 eV  dr2=1.95e-4  M=0.000 μB ∫|m|=0.195 μB
SCF iter  19: F=-100518.987362 eV  dr2=4.59e-10  M=0.000 μB ∫|m|=0.000 μB
SCF converged after 19 iterations
Magnetization: 0.0000 μB (212.0000 up, 212.0000 down)
Absolute magnetization: 0.0000 μB (∫|ρ↑−ρ↓|, with the PAW one-centre terms)
E sigma→0 (E₀):  -100518.987362 eV

Our DFT code, spin-polarised r²SCAN, polymorph S23, seeded moments: opposed 1 (some lines and columns)
Crystal: 52 atoms, lattice volume = 657.270 Å³
Starting moments: Σ|m| = 52 μB on 52 of 52 sites
SCF iter   1: F=-100434.508926 eV  dr2=1.44e2  M=-0.216 μB ∫|m|=9.961 μB
SCF iter   2: F=-100484.361350 eV  dr2=6.17e1  M=0.000 μB ∫|m|=7.848 μB
SCF iter  11: F=-100518.986971 eV  dr2=1.80e-4  M=0.000 μB ∫|m|=0.083 μB
SCF iter  20: F=-100518.987362 eV  dr2=7.65e-11  M=0.000 μB ∫|m|=0.000 μB
SCF converged after 20 iterations
Magnetization: 0.0000 μB (212.0000 up, 212.0000 down)
Absolute magnetization: 0.0001 μB (∫|ρ↑−ρ↓|, with the PAW one-centre terms)
E sigma→0 (E₀):  -100518.987362 eV

Our DFT code, spin-polarised r²SCAN, polymorph S23, seeded moments: opposed 2 (some lines and columns)
Crystal: 52 atoms, lattice volume = 657.270 Å³
Starting moments: Σ|m| = 52 μB on 52 of 52 sites
SCF iter   1: F=-100435.107356 eV  dr2=1.43e2  M=-0.254 μB ∫|m|=9.175 μB
SCF iter   2: F=-100486.972173 eV  dr2=5.76e1  M=0.000 μB ∫|m|=7.197 μB
SCF iter  11: F=-100518.986906 eV  dr2=1.99e-4  M=0.000 μB ∫|m|=0.089 μB
SCF iter  21: F=-100518.987362 eV  dr2=1.22e-11  M=0.000 μB ∫|m|=0.000 μB
SCF converged after 21 iterations
Magnetization: 0.0000 μB (212.0000 up, 212.0000 down)
Absolute magnetization: 0.0000 μB (∫|ρ↑−ρ↓|, with the PAW one-centre terms)
E sigma→0 (E₀):  -100518.987362 eV

Our DFT code, spin-polarised r²SCAN, polymorph S3, seeded moments: parallel (some lines and columns)
Crystal: 52 atoms, lattice volume = 653.377 Å³
Starting moments: Σ|m| = 52 μB on 52 of 52 sites
SCF iter   1: F=-100401.954921 eV  dr2=1.85e2  M=2.004 μB ∫|m|=7.008 μB
SCF iter   2: F=-100479.683245 eV  dr2=6.89e1  M=0.500 μB ∫|m|=4.483 μB
SCF iter  11: F=-100519.171280 eV  dr2=4.36e-3  M=0.000 μB ∫|m|=0.052 μB
SCF iter  21: F=-100519.173174 eV  dr2=5.61e-10  M=0.000 μB ∫|m|=0.000 μB
SCF converged after 21 iterations
Magnetization: 0.0000 μB (212.0000 up, 212.0000 down)
Absolute magnetization: 0.0000 μB (∫|ρ↑−ρ↓|, with the PAW one-centre terms)
E sigma→0 (E₀):  -100519.173174 eV

Our DFT code, spin-polarised r²SCAN, polymorph S3, seeded moments: opposed 1 (some lines and columns)
Crystal: 52 atoms, lattice volume = 653.377 Å³
Starting moments: Σ|m| = 52 μB on 52 of 52 sites
SCF iter   1: F=-100403.023671 eV  dr2=1.82e2  M=1.003 μB ∫|m|=10.514 μB
SCF iter   2: F=-100493.813176 eV  dr2=4.66e1  M=0.000 μB ∫|m|=7.746 μB
SCF iter  11: F=-100519.172729 eV  dr2=2.53e-4  M=0.000 μB ∫|m|=0.086 μB
SCF iter  20: F=-100519.173174 eV  dr2=9.50e-11  M=0.000 μB ∫|m|=0.000 μB
SCF converged after 20 iterations
Magnetization: 0.0000 μB (212.0000 up, 212.0000 down)
Absolute magnetization: 0.0000 μB (∫|ρ↑−ρ↓|, with the PAW one-centre terms)
E sigma→0 (E₀):  -100519.173174 eV

Our DFT code, spin-polarised r²SCAN, polymorph S3, seeded moments: opposed 2 (some lines and columns)
Crystal: 52 atoms, lattice volume = 653.377 Å³
Starting moments: Σ|m| = 52 μB on 52 of 52 sites
SCF iter   1: F=-100402.781025 eV  dr2=1.83e2  M=-0.697 μB ∫|m|=10.173 μB
SCF iter   2: F=-100484.568148 eV  dr2=6.09e1  M=-0.000 μB ∫|m|=7.547 μB
SCF iter  11: F=-100519.172445 eV  dr2=2.93e-4  M=0.000 μB ∫|m|=0.118 μB
SCF iter  21: F=-100519.173174 eV  dr2=3.36e-11  M=0.000 μB ∫|m|=0.000 μB
SCF converged after 21 iterations
Magnetization: 0.0000 μB (212.0000 up, 212.0000 down)
Absolute magnetization: 0.0000 μB (∫|ρ↑−ρ↓|, with the PAW one-centre terms)
E sigma→0 (E₀):  -100519.173174 eV

Our DFT code, spin-polarised r²SCAN, polymorph S4, seeded moments: parallel (some lines and columns)
Crystal: 52 atoms, lattice volume = 655.997 Å³
Starting moments: Σ|m| = 52 μB on 52 of 52 sites
SCF iter   1: F=-100432.042052 eV  dr2=1.47e2  M=1.500 μB ∫|m|=6.391 μB
SCF iter   2: F=-100480.499390 eV  dr2=6.90e1  M=0.479 μB ∫|m|=4.423 μB
SCF iter  10: F=-100519.194580 eV  dr2=2.45e-4  M=0.000 μB ∫|m|=0.198 μB
SCF iter  19: F=-100519.195672 eV  dr2=9.97e-11  M=0.000 μB ∫|m|=0.000 μB
SCF converged after 19 iterations
Magnetization: 0.0000 μB (212.0000 up, 212.0000 down)
Absolute magnetization: 0.0001 μB (∫|ρ↑−ρ↓|, with the PAW one-centre terms)
E sigma→0 (E₀):  -100519.195672 eV

Our DFT code, spin-polarised r²SCAN, polymorph S4, seeded moments: opposed 1 (some lines and columns)
Crystal: 52 atoms, lattice volume = 655.997 Å³
Starting moments: Σ|m| = 52 μB on 52 of 52 sites
SCF iter   1: F=-100434.013373 eV  dr2=1.44e2  M=0.474 μB ∫|m|=9.874 μB
SCF iter   2: F=-100485.621007 eV  dr2=5.98e1  M=0.000 μB ∫|m|=7.716 μB
SCF iter  11: F=-100519.195246 eV  dr2=1.93e-4  M=0.000 μB ∫|m|=0.091 μB
SCF iter  20: F=-100519.195672 eV  dr2=6.40e-11  M=0.000 μB ∫|m|=0.000 μB
SCF converged after 20 iterations
Magnetization: 0.0000 μB (212.0000 up, 212.0000 down)
Absolute magnetization: 0.0000 μB (∫|ρ↑−ρ↓|, with the PAW one-centre terms)
E sigma→0 (E₀):  -100519.195672 eV

Our DFT code, spin-polarised r²SCAN, polymorph S4, seeded moments: opposed 2 (some lines and columns)
Crystal: 52 atoms, lattice volume = 655.997 Å³
Starting moments: Σ|m| = 52 μB on 52 of 52 sites
SCF iter   1: F=-100436.376605 eV  dr2=1.42e2  M=0.137 μB ∫|m|=9.388 μB
SCF iter   2: F=-100496.713137 eV  dr2=4.19e1  M=0.000 μB ∫|m|=7.454 μB
SCF iter  11: F=-100519.195389 eV  dr2=1.39e-4  M=0.000 μB ∫|m|=0.066 μB
SCF iter  20: F=-100519.195672 eV  dr2=9.92e-11  M=0.000 μB ∫|m|=0.000 μB
SCF converged after 20 iterations
Magnetization: 0.0000 μB (212.0000 up, 212.0000 down)
Absolute magnetization: 0.0000 μB (∫|ρ↑−ρ↓|, with the PAW one-centre terms)
E sigma→0 (E₀):  -100519.195672 eV

Our DFT code, spin-polarised r²SCAN, polymorph S6, seeded moments: parallel (some lines and columns)
Crystal: 52 atoms, lattice volume = 663.368 Å³
Starting moments: Σ|m| = 52 μB on 52 of 52 sites
SCF iter   1: F=-100430.760065 eV  dr2=1.49e2  M=1.472 μB ∫|m|=6.403 μB
SCF iter   2: F=-100485.012015 eV  dr2=6.19e1  M=0.344 μB ∫|m|=4.386 μB
SCF iter  11: F=-100519.163522 eV  dr2=1.33e-3  M=0.000 μB ∫|m|=0.027 μB
SCF iter  20: F=-100519.164386 eV  dr2=9.69e-10  M=0.000 μB ∫|m|=0.000 μB
SCF converged after 20 iterations
Magnetization: 0.0000 μB (212.0000 up, 212.0000 down)
Absolute magnetization: 0.0000 μB (∫|ρ↑−ρ↓|, with the PAW one-centre terms)
E sigma→0 (E₀):  -100519.164386 eV

Our DFT code, spin-polarised r²SCAN, polymorph S6, seeded moments: opposed 1 (some lines and columns)
Crystal: 52 atoms, lattice volume = 663.368 Å³
Starting moments: Σ|m| = 52 μB on 52 of 52 sites
SCF iter   1: F=-100436.498044 eV  dr2=1.42e2  M=0.013 μB ∫|m|=9.768 μB
SCF iter   2: F=-100496.557939 eV  dr2=4.19e1  M=0.000 μB ∫|m|=7.888 μB
SCF iter  11: F=-100519.164237 eV  dr2=5.33e-5  M=0.000 μB ∫|m|=0.049 μB
SCF iter  21: F=-100519.164386 eV  dr2=5.30e-12  M=0.000 μB ∫|m|=0.000 μB
SCF converged after 21 iterations
Magnetization: 0.0000 μB (212.0000 up, 212.0000 down)
Absolute magnetization: 0.0000 μB (∫|ρ↑−ρ↓|, with the PAW one-centre terms)
E sigma→0 (E₀):  -100519.164386 eV

Our DFT code, spin-polarised r²SCAN, polymorph S6, seeded moments: opposed 2 (some lines and columns)
Crystal: 52 atoms, lattice volume = 663.368 Å³
Starting moments: Σ|m| = 52 μB on 52 of 52 sites
SCF iter   1: F=-100436.268312 eV  dr2=1.43e2  M=0.166 μB ∫|m|=8.961 μB
SCF iter   2: F=-100496.864575 eV  dr2=4.18e1  M=0.000 μB ∫|m|=7.095 μB
SCF iter  11: F=-100519.164114 eV  dr2=1.37e-4  M=0.000 μB ∫|m|=0.064 μB
SCF iter  20: F=-100519.164386 eV  dr2=1.02e-10  M=0.000 μB ∫|m|=0.000 μB
SCF converged after 20 iterations
Magnetization: 0.0000 μB (212.0000 up, 212.0000 down)
Absolute magnetization: 0.0000 μB (∫|ρ↑−ρ↓|, with the PAW one-centre terms)
E sigma→0 (E₀):  -100519.164386 eV

Our DFT code, spin-polarised r²SCAN, polymorph S8, seeded moments: parallel (some lines and columns)
Crystal: 52 atoms, lattice volume = 662.291 Å³
Starting moments: Σ|m| = 52 μB on 52 of 52 sites
SCF iter   1: F=-100429.024385 eV  dr2=1.52e2  M=1.498 μB ∫|m|=6.417 μB
SCF iter   2: F=-100482.582549 eV  dr2=6.56e1  M=0.464 μB ∫|m|=4.420 μB
SCF iter  11: F=-100519.272645 eV  dr2=2.87e-3  M=0.000 μB ∫|m|=0.049 μB
SCF iter  20: F=-100519.273130 eV  dr2=3.22e-9  M=0.000 μB ∫|m|=0.000 μB
SCF converged after 20 iterations
Magnetization: 0.0000 μB (212.0000 up, 212.0000 down)
Absolute magnetization: 0.0000 μB (∫|ρ↑−ρ↓|, with the PAW one-centre terms)
E sigma→0 (E₀):  -100519.273130 eV

Our DFT code, spin-polarised r²SCAN, polymorph S8, seeded moments: opposed 1 (some lines and columns)
Crystal: 52 atoms, lattice volume = 662.291 Å³
Starting moments: Σ|m| = 52 μB on 52 of 52 sites
SCF iter   1: F=-100433.874242 eV  dr2=1.46e2  M=0.047 μB ∫|m|=9.689 μB
SCF iter   2: F=-100496.248619 eV  dr2=4.26e1  M=0.000 μB ∫|m|=7.782 μB
SCF iter  11: F=-100519.272700 eV  dr2=1.99e-4  M=0.000 μB ∫|m|=0.092 μB
SCF iter  20: F=-100519.273130 eV  dr2=9.92e-11  M=0.000 μB ∫|m|=0.000 μB
SCF converged after 20 iterations
Magnetization: 0.0000 μB (212.0000 up, 212.0000 down)
Absolute magnetization: 0.0001 μB (∫|ρ↑−ρ↓|, with the PAW one-centre terms)
E sigma→0 (E₀):  -100519.273130 eV

Our DFT code, spin-polarised r²SCAN, polymorph S8, seeded moments: opposed 2 (some lines and columns)
Crystal: 52 atoms, lattice volume = 662.291 Å³
Starting moments: Σ|m| = 52 μB on 52 of 52 sites
SCF iter   1: F=-100434.018145 eV  dr2=1.46e2  M=-0.068 μB ∫|m|=9.126 μB
SCF iter   2: F=-100496.321796 eV  dr2=4.26e1  M=0.000 μB ∫|m|=7.244 μB
SCF iter  11: F=-100519.272809 eV  dr2=1.47e-4  M=0.000 μB ∫|m|=0.072 μB
SCF iter  20: F=-100519.273130 eV  dr2=1.16e-10  M=0.000 μB ∫|m|=0.000 μB
SCF converged after 20 iterations
Magnetization: 0.0000 μB (212.0000 up, 212.0000 down)
Absolute magnetization: 0.0001 μB (∫|ρ↑−ρ↓|, with the PAW one-centre terms)
E sigma→0 (E₀):  -100519.273130 eV
